# Self-consistent phonons for S1: KAsPo3

Its self-consistent runs, the preliminary ones and those for corrections included. Energies and band edges depend on the cutoff and k-points, and different programs and functionals share no zero. More runs aren't shown, and the results use them
| Program | Functional | Cutoff (eV) | Cell | Å³/atom | k-points | Energy (eV) | Pressure (GPa) | Largest force (eV/Å) |
| --- | --- | --- | --- | --- | --- | --- | --- | --- |
| Our DFT code | r2scan+rvv10 | 500 | K2As2Po6 | 37.181 | 18 | −114224.64973 | −0.013 | 0.1448 |
| Our DFT code | r2scan+rvv10 | 500 | K8As8Po24 | 37.790 | 16 | −456896.72767 | −0.319 | 1.3302 |
| Our DFT code | r2scan+rvv10 | 500 | K8As8Po24 | 37.790 | 16 | −456897.21567 | −0.458 | 0.9596 |
| Our DFT code | r2scan+rvv10 | 500 | K8As8Po24 | 37.790 | 16 | −456896.90232 | −0.238 | 1.7036 |
| Our DFT code | r2scan+rvv10 | 500 | K8As8Po24 | 37.790 | 16 | −456897.18377 | 0.245 | 1.2806 |
| Our DFT code | r2scan+rvv10 | 500 | K8As8Po24 | 37.790 | 16 | −456897.03470 | −0.208 | 1.7466 |
| Our DFT code | r2scan+rvv10 | 500 | K8As8Po24 | 37.790 | 16 | −456896.94206 | −0.048 | 1.0883 |
| Our DFT code | r2scan+rvv10 | 500 | K8As8Po24 | 37.790 | 16 | −456897.06808 | 0.162 | 1.0452 |
| Our DFT code | r2scan+rvv10 | 500 | K8As8Po24 | 37.790 | 16 | −456896.94125 | 0.379 | 1.7375 |
| Our DFT code | r2scan+rvv10 | 500 | K8As8Po24 | 37.790 | 16 | −456896.91642 | −0.158 | 1.8621 |
| Our DFT code | r2scan+rvv10 | 500 | K8As8Po24 | 37.790 | 16 | −456897.20854 | −0.228 | 0.9092 |
| Our DFT code | r2scan+rvv10 | 500 | K8As8Po24 | 37.790 | 16 | −456897.14426 | 0.222 | 1.2136 |
| Our DFT code | r2scan+rvv10 | 500 | K8As8Po24 | 37.790 | 16 | −456897.38682 | −0.108 | 1.5981 |
| Our DFT code | r2scan+rvv10 | 500 | K8As8Po24 | 37.790 | 16 | −456897.08276 | −0.115 | 1.0503 |
| Our DFT code | r2scan+rvv10 | 500 | K8As8Po24 | 37.790 | 16 | −456896.80932 | 0.298 | 1.2641 |
